# HSE06 under pressure for F1-1: K16CaPb11Br32O4

Its self-consistent runs, the preliminary ones and those for corrections included. Energies and band edges depend on the cutoff and k-points, and different programs and functionals share no zero. A gap that is reported also takes in k-points off these meshes
| Program | Functional | Cutoff (eV) | Cell | Å³/atom | k-points | Energy (eV) | Band edges on its mesh (eV) | Pressure (GPa) | Largest force (eV/Å) |
| --- | --- | --- | --- | --- | --- | --- | --- | --- | --- |
| Our DFT code | r2scan+rvv10 | 500 | K16Ca1Pb11O4Br32 | 32.108 | 14 | −249274.18079 | 2.8984 6.5667 | −0.027 | 0.0008 |
| Our DFT code | r2scan+rvv10 | 500 | K16Ca1Pb11O4Br32 | 32.431 | 14 | −249274.16165 | 2.7955 6.4833 | −0.179 | 0.0005 |
| Our DFT code | r2scan+rvv10 | 500 | K16Ca1Pb11O4Br32 | 32.431 | 14 | −249274.16053 | 2.7916 6.4694 | −0.187 | 0.0009 |
| Our DFT code | r2scan+rvv10 | 500 | K16Ca1Pb11O4Br32 | 32.431 | 14 | −249274.15941 | 2.7976 6.4789 | −0.204 | 0.0008 |
| Our DFT code | r2scan+rvv10 | 500 | K16Ca1Pb11O4Br32 | 32.108 | 14 | −249274.17051 | 2.8847 6.5584 | −0.048 | 0.0007 |
| Our DFT code | r2scan+rvv10 | 500 | K16Ca1Pb11O4Br32 | 32.108 | 14 | −249274.17336 | 2.9073 6.5787 | −0.018 | 0.0019 |
| Our DFT code | r2scan+rvv10 | 500 | K16Ca1Pb11O4Br32 | 32.108 | 14 | −249274.17041 | 2.8995 6.5683 | −0.019 | 0.0004 |
| Our DFT code | r2scan+rvv10 | 500 | K16Ca1Pb11O4Br32 | 31.473 | 14 | −249274.14510 | 3.1046 6.7435 | 0.319 | 0.0006 |
| Our DFT code | r2scan+rvv10 | 500 | K16Ca1Pb11O4Br32 | 32.757 | 14 | −249274.13234 | 2.6959 6.3902 | −0.337 | 0.0012 |
| Our DFT code | hse06 | 500 | K16Ca1Pb11O4Br32 | 32.108 | 3 | −248920.36936 | 2.5881 6.8323 |  |  |
| Our DFT code | r2scan+rvv10 | 500 | K16Ca1Pb11O4Br32 | 31.473 | 6 | −249274.14481 | 3.1137 6.7854 |  |  |
| Our DFT code | r2scan+rvv10 | 500 | K16Ca1Pb11O4Br32 | 32.108 | 6 | −249274.18056 | 2.9071 6.6047 |  |  |
| Our DFT code | r2scan+rvv10 | 500 | K16Ca1Pb11O4Br32 | 32.757 | 6 | −249274.13219 | 2.7041 6.4239 |  |  |
| Our DFT code | hse06 | 500 | K16Ca1Pb11O4Br32 | 31.473 | 3 | −248920.04015 | 2.8067 7.0139 |  |  |
| Our DFT code | hse06 | 500 | K16Ca1Pb11O4Br32 | 32.108 | 3 | −248920.38017 | 2.5973 6.8372 |  |  |
| Our DFT code | hse06 | 500 | K16Ca1Pb11O4Br32 | 32.757 | 3 | −248920.63489 | 2.3916 6.6597 |  |  |
